# Fermi surface and conduction: Li20Zr2Ti, polymorph S6

Li20Zr2Ti is treated as an alloy, with no charges.

The Fermi surface of state S6, which stands for 100% of the polymorph at 300 K (VASP, r²SCAN without spin polarisation or U; no spin–orbit coupling; BoltzTraP2; directions are Cartesian; ± is the change on a mesh twice as coarse)
| Quantity at 300 K | Value |
| --- | --- |
| Bands that are partly filled | 17 |
| The widest one's width (eV) | 4.46 |
| States per eV and atom | 0.528 ± 0.028 |
| Mean σ/τ (10¹⁹ S/(m s)) | 47 ± 5 |
| Unscreened plasma energy along (0.00, 0.00, 1.00) (eV) | 2.15 ± 0.28 |
| Unscreened plasma energy along (−0.02, 1.00, 0.00) (eV) | 5.67 ± 0.26 |
| Unscreened plasma energy along (1.00, 0.02, 0.00) (eV) | 5.68 ± 0.26 |
| Root mean square speed (10⁶ m/s) | 0.59 |
| Resistivity times free path, for grains side by side (10⁻¹⁶ Ω m²) | 14.0 ± 1.0 |
| Seebeck coefficient with one time between collisions (μV/K) | +4.56 ± 0.27 |

Conditions
Two bands touch within 0.1 eV of the Fermi level. The Fourier series rounds that crossing, which tends to make the density of states too high and the speeds too low.

Wall time and hardware
VASP, r²SCAN, the density and the bands on the dense mesh, with their sums; 23 atoms; 7634 s on 60 CPUs (AMD EPYC)
